# A pull to the peak of the stress for S1: Be2VBr8

Its self-consistent runs, the preliminary ones and those for corrections included. Energies and band edges depend on the cutoff and k-points, and different programs and functionals share no zero. A gap that is reported also takes in k-points off these meshes
| Program | Functional | Cutoff (eV) | Cell | Å³/atom | k-points | Energy (eV) | Band edges on its mesh (eV) | Pressure (GPa) | Largest force (eV/Å) |
| --- | --- | --- | --- | --- | --- | --- | --- | --- | --- |
| Our DFT code | r2scan+rvv10 (spin) | 500 | Be4V2Br16 | 26.725 | 10 | −50892.33074 | 2.7369 3.2163 | −0.152 | 0.0449 |
| Our DFT code | r2scan+rvv10 (spin) | 500 | Be4V2Br16 | 26.520 | 19 | −50892.33421 | 2.8200 3.2733 | −0.000 | 0.0008 |
| Our DFT code | r2scan+rvv10 (spin) | 500 | Be4V2Br16 | 26.520 | 52 | −50892.33423 | 2.8249 3.2701 | −0.000 | 0.0006 |
| Our DFT code | r2scan+rvv10 (spin) | 500 | Be4V2Br16 | 26.520 | 38 | −50892.33423 | 2.8243 3.2700 | −0.000 | 0.0006 |
| Our DFT code | r2scan+rvv10 (spin) | 500 | Be4V2Br16 | 26.635 | 36 | −50892.32982 | 2.7825 3.2267 | −0.010 | 0.0012 |
| Our DFT code | r2scan+rvv10 (spin) | 500 | Be4V2Br16 | 26.902 | 36 | −50892.32612 | 2.6784 3.1270 | −0.202 | 0.0018 |
| Our DFT code | r2scan+rvv10 (spin) | 500 | Be4V2Br16 | 26.902 | 36 | −50892.32634 | 2.6756 3.1275 | −0.148 | 0.0013 |
| Our DFT code | r2scan+rvv10 (spin) | 500 | Be4V2Br16 | 26.634 | 36 | −50892.32592 | 2.7882 3.2243 | −0.040 | 0.0021 |
| Our DFT code | r2scan+rvv10 (spin) | 500 | Be4V2Br16 | 26.634 | 36 | −50892.32810 | 2.7840 3.2236 | −0.025 | 0.0019 |
| Our DFT code | r2scan+rvv10 (spin) | 500 | Be4V2Br16 | 26.634 | 36 | −50892.32813 | 2.7876 3.2273 | −0.020 | 0.0012 |
| Our DFT code | r2scan+rvv10 (spin) | 500 | Be4V2Br16 | 26.703 | 36 | −50892.33055 | 2.7566 3.2008 | −0.069 | 0.0023 |
| Our DFT code | r2scan+rvv10 (spin) | 500 | Be4V2Br16 | 26.699 | 36 | −50892.33055 | 2.7580 3.2022 | −0.063 | 0.0019 |
| Our DFT code | r2scan+rvv10 (spin) | 500 | Be4V2Br16 | 26.702 | 36 | −50892.33055 | 2.7569 3.2018 | −0.066 | 0.0018 |
| Our DFT code | r2scan+rvv10 (spin) | 500 | Be4V2Br16 | 27.237 | 36 | −50892.28648 | 2.5643 3.0059 | −0.190 | 0.0015 |
| Our DFT code | r2scan+rvv10 (spin) | 500 | Be4V2Br16 | 27.255 | 36 | −50892.28710 | 2.5579 2.9991 | −0.211 | 0.0008 |
| Our DFT code | r2scan+rvv10 (spin) | 500 | Be4V2Br16 | 27.242 | 36 | −50892.28726 | 2.5633 3.0040 | −0.206 | 0.0018 |
| Our DFT code | r2scan+rvv10 (spin) | 500 | Be4V2Br16 | 27.210 | 36 | −50892.28740 | 2.5753 3.0151 | −0.191 | 0.0012 |
| Our DFT code | r2scan+rvv10 (spin) | 500 | Be4V2Br16 | 27.199 | 36 | −50892.28741 | 2.5795 3.0192 | −0.184 | 0.0007 |
| Our DFT code | r2scan+rvv10 (spin) | 500 | Be4V2Br16 | 27.832 | 36 | −50892.19941 | 2.3629 2.8051 | −0.251 | 0.0018 |
| Our DFT code | r2scan+rvv10 (spin) | 500 | Be4V2Br16 | 27.687 | 36 | −50892.20538 | 2.4182 2.8559 | −0.215 | 0.0013 |
| Our DFT code | r2scan+rvv10 (spin) | 500 | Be4V2Br16 | 27.381 | 36 | −50892.21089 | 2.5363 2.9655 | −0.125 | 0.0006 |
| Our DFT code | r2scan+rvv10 (spin) | 500 | Be4V2Br16 | 27.331 | 36 | −50892.21114 | 2.5558 2.9834 | −0.108 | 0.0024 |
| Our DFT code | r2scan+rvv10 (spin) | 500 | Be4V2Br16 | 27.322 | 36 | −50892.21118 | 2.5587 2.9867 | −0.107 | 0.0015 |
| Our DFT code | r2scan+rvv10 (spin) | 500 | Be4V2Br16 | 27.329 | 36 | −50892.21116 | 2.5558 2.9843 | −0.108 | 0.0016 |
| Our DFT code | r2scan+rvv10 (spin) | 500 | Be4V2Br16 | 26.953 | 36 | −50892.31365 | 2.6672 3.1077 | −0.137 | 0.0022 |
| Our DFT code | r2scan+rvv10 (spin) | 500 | Be4V2Br16 | 26.951 | 36 | −50892.31367 | 2.6675 3.1086 | −0.134 | 0.0012 |
| Our DFT code | r2scan+rvv10 (spin) | 500 | Be4V2Br16 | 26.952 | 36 | −50892.31367 | 2.6671 3.1082 | −0.135 | 0.0024 |
| Our DFT code | r2scan+rvv10 (spin) | 500 | Be4V2Br16 | 27.520 | 36 | −50892.24478 | 2.4689 2.9082 | −0.226 | 0.0018 |
| Our DFT code | r2scan+rvv10 (spin) | 500 | Be4V2Br16 | 27.462 | 36 | −50892.24565 | 2.4922 2.9284 | −0.207 | 0.0017 |
| Our DFT code | r2scan+rvv10 (spin) | 500 | Be4V2Br16 | 27.427 | 36 | −50892.24589 | 2.5062 2.9411 | −0.197 | 0.0018 |
| Our DFT code | r2scan+rvv10 (spin) | 500 | Be4V2Br16 | 27.315 | 36 | −50892.26697 | 2.5421 2.9789 | −0.193 | 0.0020 |
| Our DFT code | r2scan+rvv10 (spin) | 500 | Be4V2Br16 | 27.326 | 36 | −50892.26698 | 2.5376 2.9750 | −0.196 | 0.0028 |
| Our DFT code | r2scan+rvv10 (spin) | 500 | Be4V2Br16 | 27.534 | 36 | −50892.22556 | 2.4705 2.9064 | −0.201 | 0.0009 |
| Our DFT code | r2scan+rvv10 (spin) | 500 | Be4V2Br16 | 27.489 | 36 | −50892.22599 | 2.4879 2.9224 | −0.187 | 0.0014 |
